# Carrier masses: K3RbV8Ag3AuO24, polymorph S731

The nominal charges in K3RbV8Ag3AuO24 are K +1, Rb +1, V +5, Ag +1, Au +1 and O -2.

Band edges (VASP, r²SCAN without spin–orbit coupling; interpolated by BoltzTraP2)
| State | Share that it stands for at 300 K | k-points | Valence top (eV) | Conduction bottom (eV) | Gap (eV) | Fit's miss at held-out points (meV) |
| --- | --- | --- | --- | --- | --- | --- |
| S731 | 1.00 | 112 | 2.419 | 4.209 | 1.789 | 0.2 |

Effective masses at 300 K and a net doping of 10¹⁷ per cm³, in mₑ (BoltzTraP2; the conductivity mass is the harmonic mean of three perpendicular axes; k and [u v w], a lattice direction within 8°, refer to the cell that was run, which may be oblique and unlike the conventional one, and directions in round brackets are Cartesian in its frame; ± is the largest change with a tenth of the k-points left out)
| State | Carriers | Edge's character in the run that relaxed the cell | Edge at k | Valleys there, with spin | Band's width (eV) | Conductivity mass | Lightest | Heaviest | Density-of-states mass |
| --- | --- | --- | --- | --- | --- | --- | --- | --- | --- |
| S731 | holes | Ag d 56%, O p 26%, V d 10% | (0, 0.5, 0.5) | 2 | 0.06 | over 30 | 24 along (−0.17, 0.34, 0.93) | over 30 along [2 1 0] | flat |
| S731 | electrons | V d 80%, O p 13% | (0.5, 0, 0) | 2 | 0.05 | over 30 | 17 along [1 2 0] | over 30 along (0.46, −0.14, 0.88) | flat |

The undoped crystal, with the gap for atoms at rest widened by 1.92 eV, as the dielectric-dependent hybrid of r²SCAN widens it
| State | T (K) | Gap (eV) | N_c (per cm³) | N_v (per cm³) | Carriers of each kind (per cm³) |
| --- | --- | --- | --- | --- | --- |
| S731 | 300 | 3.71 | 1.3×10²¹ | 7.8×10²⁰ | 6.8×10⁻¹¹ |
| S731 | 600 | 3.71 | 2.1×10²¹ | 1.5×10²¹ | 4.6×10⁵ |
| S731 | 900 | 3.71 | 2.7×10²¹ | 2.0×10²¹ | 9.4×10¹⁰ |

No mobility from the Boltzmann equation
For holes: The holes' conductivity mass is over 3 electron masses, so they would go only about an atomic spacing between collisions, and band transport doesn't describe them.
For electrons: The electrons' conductivity mass is over 3 electron masses, so they would go only about an atomic spacing between collisions, and band transport doesn't describe them.

Wall time and hardware
VASP, r²SCAN, the density and the bands at 112 k-points, with their fit; 40 atoms; 3367 s on 60 CPUs (Intel Xeon)
BoltzTraP2, four fits of the bands with their transport sums; 40 atoms; 10 s on 4 CPUs (AMD EPYC)
BoltzTraP2, one fit with the sums for the Hall factor; 40 atoms; 14 s on 16 CPUs (AMD EPYC)
